# A pull to the peak of the stress for F1-1: Sr2CdSi6Pb3O18

Its self-consistent runs, the preliminary ones and those for corrections included. Energies and band edges depend on the cutoff and k-points, and different programs and functionals share no zero. A gap that is reported also takes in k-points off these meshes
| Program | Functional | Cutoff (eV) | Cell | Å³/atom | k-points | Energy (eV) | Band edges on its mesh (eV) | Pressure (GPa) | Largest force (eV/Å) |
| --- | --- | --- | --- | --- | --- | --- | --- | --- | --- |
| Our DFT code | r2scan+rvv10 | 500 | Sr4Pb6Cd2Si12O36 | 13.826 | 7 | −130441.27403 | 6.3005 10.5118 | −0.005 | 0.0033 |
| Our DFT code | r2scan+rvv10 | 500 | Sr4Pb6Cd2Si12O36 | 13.826 | 31 | −130441.27406 | 6.3167 10.4929 | −0.005 | 0.0033 |
| Our DFT code | r2scan+rvv10 | 500 | Sr4Pb6Cd2Si12O36 | 13.886 | 14 | −130441.24489 | 6.2863 10.3713 | −0.252 | 0.0009 |
| Our DFT code | r2scan+rvv10 | 500 | Sr4Pb6Cd2Si12O36 | 14.025 | 14 | −130441.21639 | 6.1175 10.2229 | −0.997 | 0.0008 |
| Our DFT code | r2scan+rvv10 | 500 | Sr4Pb6Cd2Si12O36 | 14.025 | 14 | −130441.21898 | 6.1207 10.2232 | −0.900 | 0.0012 |
| Our DFT code | r2scan+rvv10 | 500 | Sr4Pb6Cd2Si12O36 | 13.885 | 14 | −130441.22750 | 6.2873 10.3882 | −0.198 | 0.0011 |
| Our DFT code | r2scan+rvv10 | 500 | Sr4Pb6Cd2Si12O36 | 13.885 | 14 | −130441.23952 | 6.2753 10.3853 | −0.253 | 0.0018 |
| Our DFT code | r2scan+rvv10 | 500 | Sr4Pb6Cd2Si12O36 | 13.885 | 14 | −130441.22312 | 6.2902 10.3865 | −0.244 | 0.0011 |
| Our DFT code | r2scan+rvv10 | 500 | Sr4Pb6Cd2Si12O36 | 13.903 | 14 | −130441.24742 | 6.2620 10.3561 | −0.339 | 0.0010 |
| Our DFT code | r2scan+rvv10 | 500 | Sr4Pb6Cd2Si12O36 | 14.127 | 14 | −130440.90340 | 6.0921 10.1059 | −0.981 | 0.0008 |
| Our DFT code | r2scan+rvv10 | 500 | Sr4Pb6Cd2Si12O36 | 14.151 | 14 | −130440.90476 | 6.0660 10.0753 | −1.094 | 0.0011 |
| Our DFT code | r2scan+rvv10 | 500 | Sr4Pb6Cd2Si12O36 | 14.466 | 14 | −130440.08352 | 5.7905 9.7792 | −1.004 | 0.0071 |
| Our DFT code | r2scan+rvv10 | 500 | Sr4Pb6Cd2Si12O36 | 14.550 | 14 | −130440.12408 | 5.7120 9.7135 | −1.177 | 0.0079 |
| Our DFT code | r2scan+rvv10 | 500 | Sr4Pb6Cd2Si12O36 | 14.604 | 14 | −130440.14478 | 5.6698 9.6615 | −1.255 | 0.0045 |
| Our DFT code | r2scan+rvv10 | 500 | Sr4Pb6Cd2Si12O36 | 14.592 | 14 | −130440.14770 | 5.6851 9.6696 | −1.217 | 0.0110 |
| Our DFT code | r2scan+rvv10 | 500 | Sr4Pb6Cd2Si12O36 | 14.480 | 14 | −130440.17128 | 5.7962 9.7200 | −1.017 | 0.0086 |
| Our DFT code | r2scan+rvv10 | 500 | Sr4Pb6Cd2Si12O36 | 14.414 | 14 | −130440.18303 | 5.8530 9.7576 | −0.912 | 0.0043 |
| Our DFT code | r2scan+rvv10 | 500 | Sr4Pb6Cd2Si12O36 | 14.255 | 14 | −130440.21244 | 5.9779 9.8652 | −0.677 | 0.0081 |
| Our DFT code | r2scan+rvv10 | 500 | Sr4Pb6Cd2Si12O36 | 14.085 | 14 | −130440.27333 | 6.1103 10.0091 | −0.415 | 0.0089 |
| Our DFT code | r2scan+rvv10 | 500 | Sr4Pb6Cd2Si12O36 | 13.899 | 14 | −130440.35075 | 6.2722 10.1557 | −0.153 | 0.0067 |
| Our DFT code | r2scan+rvv10 | 500 | Sr4Pb6Cd2Si12O36 | 13.696 | 14 | −130440.38442 | 6.4835 10.2563 | 0.360 | 0.0067 |
| Our DFT code | r2scan+rvv10 | 500 | Sr4Pb6Cd2Si12O36 | 13.739 | 14 | −130440.39604 | 6.4340 10.2114 | 0.216 | 0.0017 |
| Our DFT code | r2scan+rvv10 | 500 | Sr4Pb6Cd2Si12O36 | 13.742 | 14 | −130440.39671 | 6.4309 10.2092 | 0.196 | 0.0096 |
| Our DFT code | r2scan+rvv10 | 500 | Sr4Pb6Cd2Si12O36 | 13.755 | 14 | −130440.39741 | 6.4147 10.1950 | 0.148 | 0.0089 |
| Our DFT code | r2scan+rvv10 | 500 | Sr4Pb6Cd2Si12O36 | 14.028 | 14 | −130441.11896 | 6.1647 10.2152 | −0.783 | 0.0019 |
| Our DFT code | r2scan+rvv10 | 500 | Sr4Pb6Cd2Si12O36 | 14.024 | 14 | −130441.11902 | 6.1697 10.2207 | −0.759 | 0.0019 |
| Our DFT code | r2scan+rvv10 | 500 | Sr4Pb6Cd2Si12O36 | 14.310 | 14 | −130440.52021 | 5.9347 9.8932 | −1.345 | 0.0080 |
| Our DFT code | r2scan+rvv10 | 500 | Sr4Pb6Cd2Si12O36 | 14.326 | 14 | −130440.52069 | 5.9178 9.8750 | −1.413 | 0.0061 |
| Our DFT code | r2scan+rvv10 | 500 | Sr4Pb6Cd2Si12O36 | 14.239 | 14 | −130440.72466 | 5.9911 9.9743 | −1.274 | 0.0051 |
| Our DFT code | r2scan+rvv10 | 500 | Sr4Pb6Cd2Si12O36 | 14.412 | 14 | −130440.30095 | 5.8352 9.8271 | −1.272 | 0.0032 |
| Our DFT code | r2scan+rvv10 | 500 | Sr4Pb6Cd2Si12O36 | 14.444 | 14 | −130440.30833 | 5.8037 9.8047 | −1.256 | 0.0073 |
| Our DFT code | r2scan+rvv10 | 500 | Sr4Pb6Cd2Si12O36 | 14.580 | 14 | −130440.30405 | 5.6898 9.6754 | −1.351 | 0.0114 |
| Our DFT code | r2scan+rvv10 | 500 | Sr4Pb6Cd2Si12O36 | 14.491 | 14 | −130440.31871 | 5.7656 9.7669 | −1.222 | 0.0061 |
| Our DFT code | r2scan+rvv10 | 500 | Sr4Pb6Cd2Si12O36 | 14.493 | 14 | −130440.31983 | 5.7638 9.7619 | −1.225 | 0.0085 |
| Our DFT code | r2scan+rvv10 | 500 | Sr4Pb6Cd2Si12O36 | 14.486 | 14 | −130440.32104 | 5.7730 9.7691 | −1.193 | 0.0026 |
| Our DFT code | r2scan+rvv10 | 500 | Sr4Pb6Cd2Si12O36 | 14.478 | 14 | −130440.32209 | 5.7820 9.7761 | −1.163 | 0.0073 |
